# Tests for magnetic moments: Zn3Ga8Co

Zn3Ga8Co is treated as an alloy, with no charges.

Our DFT code, spin-polarised r²SCAN, polymorph F1 (state F1-1), seeded moments: parallel (some lines and columns)
Crystal: 12 atoms, lattice volume = 189.324 Å³
Starting moments: Σ|m| = 2 μB on 1 of 12 sites
SCF iter   1: F=-45395.479630 eV  dr2=4.43e1  M=0.267 μB ∫|m|=0.517 μB
SCF iter   2: F=-45419.969042 eV  dr2=1.44e1  M=0.762 μB ∫|m|=1.434 μB
SCF iter  15: F=-45430.954074 eV  dr2=1.13e-4  M=0.155 μB ∫|m|=0.470 μB
SCF iter  29: F=-45430.965665 eV  dr2=9.60e-11  M=0.000 μB ∫|m|=0.000 μB
SCF converged after 29 iterations
Magnetization: 0.0000 μB (78.5000 up, 78.5000 down)
Absolute magnetization: 0.0000 μB (∫|ρ↑−ρ↓|, with the PAW one-centre terms)
E sigma→0 (E₀):  -45430.953692 eV

Our DFT code, spin-polarised r²SCAN, polymorph F1 (state F1-1), seeded moments: opposed 1 (some lines and columns)
Crystal: 24 atoms, lattice volume = 378.648 Å³
Starting moments: Σ|m| = 4 μB on 2 of 24 sites
SCF iter   1: F=-90791.205671 eV  dr2=8.84e1  M=-0.000 μB ∫|m|=1.055 μB
SCF iter   2: F=-90842.240312 eV  dr2=2.61e1  M=-0.000 μB ∫|m|=2.811 μB
SCF iter  15: F=-90861.169554 eV  dr2=9.65e-1  M=0.001 μB ∫|m|=0.323 μB
SCF iter  28: F=-90861.944861 eV  dr2=8.67e-9  M=0.000 μB ∫|m|=0.000 μB
SCF converged after 28 iterations
Magnetization: 0.0000 μB (157.0000 up, 157.0000 down)
Absolute magnetization: 0.0001 μB (∫|ρ↑−ρ↓|, with the PAW one-centre terms)
E sigma→0 (E₀):  -90861.921645 eV

Our DFT code, spin-polarised r²SCAN, polymorph F1 (state F1-1), seeded moments: opposed 2 (some lines and columns)
Crystal: 24 atoms, lattice volume = 378.648 Å³
Starting moments: Σ|m| = 4 μB on 2 of 24 sites
SCF iter   1: F=-90791.205671 eV  dr2=8.84e1  M=0.000 μB ∫|m|=1.055 μB
SCF iter   2: F=-90842.240311 eV  dr2=2.61e1  M=0.000 μB ∫|m|=2.811 μB
SCF iter  15: F=-90861.143567 eV  dr2=9.98e-1  M=-0.001 μB ∫|m|=0.317 μB
SCF iter  28: F=-90861.944861 eV  dr2=1.02e-8  M=-0.000 μB ∫|m|=0.000 μB
SCF converged after 28 iterations
Magnetization: -0.0000 μB (157.0000 up, 157.0000 down)
Absolute magnetization: 0.0001 μB (∫|ρ↑−ρ↓|, with the PAW one-centre terms)
E sigma→0 (E₀):  -90861.921645 eV

Fixed total moments in r²SCAN, polymorph F1 (state F1-1)
M (μB a cell)  E (eV)        above M = 0 (meV a cell)
0.3            -45430.9483   5.39
0.6            -45430.92917  24.52
1.2            -45430.83796  115.73
2.4            -45430.41051  543.18
4.8            -45428.85013  2103.57

Our DFT code, spin-polarised r²SCAN, polymorph S515 (a further ordering), seeded moments: parallel (some lines and columns)
Crystal: 24 atoms, lattice volume = 397.037 Å³
Starting moments: Σ|m| = 4 μB on 2 of 24 sites
SCF iter   1: F=-90785.721341 eV  dr2=9.67e1  M=0.476 μB ∫|m|=1.001 μB
SCF iter   2: F=-90850.862588 eV  dr2=1.74e1  M=0.810 μB ∫|m|=2.302 μB
SCF iter  14: F=-90862.319751 eV  dr2=2.15e-4  M=0.389 μB ∫|m|=0.677 μB
SCF iter  27: F=-90862.332069 eV  dr2=8.02e-10  M=-0.000 μB ∫|m|=0.000 μB
SCF converged after 27 iterations
Magnetization: -0.0001 μB (156.9999 up, 157.0001 down)
Absolute magnetization: 0.0002 μB (∫|ρ↑−ρ↓|, with the PAW one-centre terms)
E sigma→0 (E₀):  -90862.301973 eV

Our DFT code, spin-polarised r²SCAN, polymorph S515 (a further ordering), seeded moments: opposed 1 (some lines and columns)
Crystal: 24 atoms, lattice volume = 397.037 Å³
Starting moments: Σ|m| = 4 μB on 2 of 24 sites
SCF iter   1: F=-90785.669589 eV  dr2=9.68e1  M=-0.000 μB ∫|m|=0.930 μB
SCF iter   2: F=-90845.508090 eV  dr2=2.35e1  M=0.000 μB ∫|m|=2.407 μB
SCF iter  13: F=-90862.287820 eV  dr2=2.80e-2  M=-0.000 μB ∫|m|=0.746 μB
SCF iter  25: F=-90862.332069 eV  dr2=2.13e-9  M=-0.000 μB ∫|m|=0.000 μB
SCF converged after 25 iterations
Magnetization: -0.0000 μB (157.0000 up, 157.0000 down)
Absolute magnetization: 0.0001 μB (∫|ρ↑−ρ↓|, with the PAW one-centre terms)
E sigma→0 (E₀):  -90862.301973 eV

Our DFT code, spin-polarised r²SCAN, polymorph S515 (a further ordering), seeded moments: opposed 2 (some lines and columns)
Crystal: 24 atoms, lattice volume = 397.037 Å³
Starting moments: Σ|m| = 4 μB on 2 of 24 sites
SCF iter   1: F=-90785.669589 eV  dr2=9.68e1  M=0.000 μB ∫|m|=0.930 μB
SCF iter   2: F=-90845.508090 eV  dr2=2.35e1  M=-0.000 μB ∫|m|=2.407 μB
SCF iter  13: F=-90862.288117 eV  dr2=2.74e-2  M=0.000 μB ∫|m|=0.750 μB
SCF iter  25: F=-90862.332069 eV  dr2=3.63e-9  M=0.000 μB ∫|m|=0.000 μB
SCF converged after 25 iterations
Magnetization: 0.0000 μB (157.0000 up, 157.0000 down)
Absolute magnetization: 0.0001 μB (∫|ρ↑−ρ↓|, with the PAW one-centre terms)
E sigma→0 (E₀):  -90862.301973 eV

Fixed total moments in r²SCAN, polymorph S515 (a further ordering)
M (μB a cell)  E (eV)        above M = 0 (meV a cell)
0.6            -90862.29922  2.76
1.2            -90862.27503  26.94
2.4            -90862.01317  288.80
4.8            -90861.13499  1166.98
9.6            -90857.9966   4305.37

Our DFT code, spin-polarised r²SCAN, polymorph F3 (state F3-123), seeded moments: parallel (some lines and columns)
Crystal: 48 atoms, lattice volume = 761.369 Å³
Starting moments: Σ|m| = 8 μB on 4 of 48 sites
SCF iter   1: F=-181571.694175 eV  dr2=1.87e2  M=1.492 μB ∫|m|=2.218 μB
SCF iter   2: F=-181684.822138 eV  dr2=5.06e1  M=2.550 μB ∫|m|=5.635 μB
SCF iter  23: F=-181722.676294 eV  dr2=4.54e-5  M=0.050 μB ∫|m|=0.224 μB
SCF iter  44: F=-181722.676967 eV  dr2=5.54e-10  M=0.000 μB ∫|m|=0.001 μB
SCF converged after 44 iterations
Magnetization: 0.0001 μB (314.0001 up, 313.9999 down)
Absolute magnetization: 0.0005 μB (∫|ρ↑−ρ↓|, with the PAW one-centre terms)
E sigma→0 (E₀):  -181722.649378 eV

Our DFT code, spin-polarised r²SCAN, polymorph F3 (state F3-123), seeded moments: opposed 1 (some lines and columns)
Crystal: 48 atoms, lattice volume = 761.369 Å³
Starting moments: Σ|m| = 8 μB on 4 of 48 sites
SCF iter   1: F=-181571.871209 eV  dr2=1.87e2  M=0.031 μB ∫|m|=2.148 μB
SCF iter   2: F=-181685.597957 eV  dr2=4.98e1  M=0.309 μB ∫|m|=5.637 μB
SCF iter  21: F=-181722.674504 eV  dr2=3.58e-4  M=0.050 μB ∫|m|=0.479 μB
SCF iter  40: F=-181722.676967 eV  dr2=2.59e-10  M=-0.000 μB ∫|m|=0.000 μB
SCF converged after 40 iterations
Magnetization: -0.0001 μB (314.0000 up, 314.0000 down)
Absolute magnetization: 0.0003 μB (∫|ρ↑−ρ↓|, with the PAW one-centre terms)
E sigma→0 (E₀):  -181722.649378 eV

Our DFT code, spin-polarised r²SCAN, polymorph F3 (state F3-123), seeded moments: opposed 2 (some lines and columns)
Crystal: 48 atoms, lattice volume = 761.369 Å³
Starting moments: Σ|m| = 8 μB on 4 of 48 sites
SCF iter   1: F=-181571.948395 eV  dr2=1.87e2  M=-0.055 μB ∫|m|=2.135 μB
SCF iter   2: F=-181687.169968 eV  dr2=4.79e1  M=0.092 μB ∫|m|=5.472 μB
SCF iter  19: F=-181722.664238 eV  dr2=2.09e-4  M=0.055 μB ∫|m|=1.044 μB
SCF iter  37: F=-181722.676967 eV  dr2=5.84e-10  M=0.000 μB ∫|m|=0.000 μB
SCF converged after 37 iterations
Magnetization: 0.0001 μB (314.0000 up, 314.0000 down)
Absolute magnetization: 0.0005 μB (∫|ρ↑−ρ↓|, with the PAW one-centre terms)
E sigma→0 (E₀):  -181722.649378 eV

Fixed total moments in r²SCAN, polymorph F3 (state F3-123)
M (μB a cell)  E (eV)         above M = 0 (meV a cell)
1.2            -181722.59834  51.04
2.4            -181722.48507  164.31
4.8            -181722.09769  551.69
9.6            -181720.52729  2122.08
19.2           -181714.83906  7810.32

Our DFT code, spin-polarised r²SCAN, polymorph S122, seeded moments: parallel (some lines and columns)
Crystal: 48 atoms, lattice volume = 758.341 Å³
Starting moments: Σ|m| = 8 μB on 4 of 48 sites
SCF iter   1: F=-181572.853064 eV  dr2=1.86e2  M=0.791 μB ∫|m|=2.161 μB
SCF iter   2: F=-181667.102592 eV  dr2=7.15e1  M=3.191 μB ∫|m|=6.183 μB
SCF iter  27: F=-181723.520154 eV  dr2=3.66e-6  M=-0.000 μB ∫|m|=0.041 μB
SCF iter  52: F=-181723.520184 eV  dr2=2.06e-10  M=-0.000 μB ∫|m|=0.000 μB
SCF converged after 52 iterations
Magnetization: -0.0001 μB (314.0000 up, 314.0000 down)
Absolute magnetization: 0.0004 μB (∫|ρ↑−ρ↓|, with the PAW one-centre terms)
E sigma→0 (E₀):  -181723.484148 eV

Our DFT code, spin-polarised r²SCAN, polymorph S122, seeded moments: opposed 1 (some lines and columns)
Crystal: 48 atoms, lattice volume = 758.341 Å³
Starting moments: Σ|m| = 8 μB on 4 of 48 sites
SCF iter   1: F=-181573.025772 eV  dr2=1.86e2  M=-0.010 μB ∫|m|=2.022 μB
SCF iter   2: F=-181669.677885 eV  dr2=6.87e1  M=-0.157 μB ∫|m|=6.149 μB
SCF iter  22: F=-181723.510971 eV  dr2=7.99e-3  M=-0.060 μB ∫|m|=0.540 μB
SCF iter  42: F=-181723.520184 eV  dr2=2.14e-9  M=0.000 μB ∫|m|=0.001 μB
SCF converged after 42 iterations
Magnetization: 0.0001 μB (314.0001 up, 313.9999 down)
Absolute magnetization: 0.0006 μB (∫|ρ↑−ρ↓|, with the PAW one-centre terms)
E sigma→0 (E₀):  -181723.484148 eV

Our DFT code, spin-polarised r²SCAN, polymorph S122, seeded moments: opposed 2 (some lines and columns)
Crystal: 48 atoms, lattice volume = 758.341 Å³
Starting moments: Σ|m| = 8 μB on 4 of 48 sites
SCF iter   1: F=-181573.025772 eV  dr2=1.86e2  M=-0.010 μB ∫|m|=2.022 μB
SCF iter   2: F=-181669.677885 eV  dr2=6.87e1  M=-0.157 μB ∫|m|=6.149 μB
SCF iter  22: F=-181723.510971 eV  dr2=7.99e-3  M=-0.060 μB ∫|m|=0.540 μB
SCF iter  42: F=-181723.520184 eV  dr2=2.14e-9  M=0.000 μB ∫|m|=0.001 μB
SCF converged after 42 iterations
Magnetization: 0.0001 μB (314.0001 up, 313.9999 down)
Absolute magnetization: 0.0006 μB (∫|ρ↑−ρ↓|, with the PAW one-centre terms)
E sigma→0 (E₀):  -181723.484148 eV

Fixed total moments in r²SCAN, polymorph S122
M (μB a cell)  E (eV)         above M = 0 (meV a cell)
1.2            -181723.45419  29.96
2.4            -181723.34628  137.86
4.8            -181722.92765  556.49
9.6            -181721.22862  2255.53
19.2           -181714.92271  8561.44

Our DFT code, spin-polarised r²SCAN, polymorph S131, seeded moments: parallel (some lines and columns)
Crystal: 24 atoms, lattice volume = 380.383 Å³
Starting moments: Σ|m| = 4 μB on 2 of 24 sites
SCF iter   1: F=-90780.398539 eV  dr2=9.93e1  M=0.556 μB ∫|m|=1.027 μB
SCF iter   2: F=-90840.536184 eV  dr2=2.78e1  M=1.614 μB ∫|m|=2.869 μB
SCF iter  15: F=-90861.762412 eV  dr2=9.03e-4  M=0.327 μB ∫|m|=0.819 μB
SCF iter  29: F=-90861.779487 eV  dr2=1.25e-10  M=-0.000 μB ∫|m|=0.000 μB
SCF converged after 29 iterations
Magnetization: -0.0000 μB (157.0000 up, 157.0000 down)
Absolute magnetization: 0.0000 μB (∫|ρ↑−ρ↓|, with the PAW one-centre terms)
E sigma→0 (E₀):  -90861.758476 eV

Our DFT code, spin-polarised r²SCAN, polymorph S131, seeded moments: opposed 1 (some lines and columns)
Crystal: 24 atoms, lattice volume = 380.383 Å³
Starting moments: Σ|m| = 4 μB on 2 of 24 sites
SCF iter   1: F=-90780.661433 eV  dr2=9.90e1  M=0.000 μB ∫|m|=1.027 μB
SCF iter   2: F=-90843.177443 eV  dr2=2.48e1  M=-0.000 μB ∫|m|=2.705 μB
SCF iter  14: F=-90861.743489 eV  dr2=2.68e-2  M=-0.000 μB ∫|m|=0.725 μB
SCF iter  27: F=-90861.779487 eV  dr2=1.92e-9  M=-0.000 μB ∫|m|=0.000 μB
SCF converged after 27 iterations
Magnetization: -0.0000 μB (157.0000 up, 157.0000 down)
Absolute magnetization: 0.0001 μB (∫|ρ↑−ρ↓|, with the PAW one-centre terms)
E sigma→0 (E₀):  -90861.758476 eV

Our DFT code, spin-polarised r²SCAN, polymorph S131, seeded moments: opposed 2 (some lines and columns)
Crystal: 24 atoms, lattice volume = 380.383 Å³
Starting moments: Σ|m| = 4 μB on 2 of 24 sites
SCF iter   1: F=-90780.661433 eV  dr2=9.90e1  M=-0.000 μB ∫|m|=1.027 μB
SCF iter   2: F=-90843.177443 eV  dr2=2.48e1  M=0.000 μB ∫|m|=2.705 μB
SCF iter  14: F=-90861.743490 eV  dr2=2.68e-2  M=0.000 μB ∫|m|=0.725 μB
SCF iter  27: F=-90861.779487 eV  dr2=2.14e-9  M=0.000 μB ∫|m|=0.000 μB
SCF converged after 27 iterations
Magnetization: 0.0000 μB (157.0000 up, 157.0000 down)
Absolute magnetization: 0.0001 μB (∫|ρ↑−ρ↓|, with the PAW one-centre terms)
E sigma→0 (E₀):  -90861.758476 eV

Fixed total moments in r²SCAN, polymorph S131
M (μB a cell)  E (eV)        above M = 0 (meV a cell)
0.6            -90861.74906  9.41
1.2            -90861.70099  57.49
2.4            -90861.49271  265.76
4.8            -90860.60399  1154.49
9.6            -90857.49646  4262.01

Our DFT code, spin-polarised r²SCAN, polymorph S82, seeded moments: parallel (some lines and columns)
Crystal: 48 atoms, lattice volume = 758.190 Å³
Starting moments: Σ|m| = 8 μB on 4 of 48 sites
SCF iter   1: F=-181567.698161 eV  dr2=1.91e2  M=1.536 μB ∫|m|=2.287 μB
SCF iter   2: F=-181682.544491 eV  dr2=5.36e1  M=3.249 μB ∫|m|=5.619 μB
SCF iter  23: F=-181723.307620 eV  dr2=4.09e-4  M=0.136 μB ∫|m|=0.275 μB
SCF iter  44: F=-181723.308850 eV  dr2=2.20e-9  M=0.000 μB ∫|m|=0.000 μB
SCF converged after 44 iterations
Magnetization: 0.0002 μB (314.0001 up, 313.9999 down)
Absolute magnetization: 0.0004 μB (∫|ρ↑−ρ↓|, with the PAW one-centre terms)
E sigma→0 (E₀):  -181723.261434 eV

Our DFT code, spin-polarised r²SCAN, polymorph S82, seeded moments: opposed 1 (some lines and columns)
Crystal: 48 atoms, lattice volume = 758.190 Å³
Starting moments: Σ|m| = 8 μB on 4 of 48 sites
SCF iter   1: F=-181567.681708 eV  dr2=1.91e2  M=-0.107 μB ∫|m|=2.098 μB
SCF iter   2: F=-181686.665109 eV  dr2=4.90e1  M=0.109 μB ∫|m|=5.706 μB
SCF iter  19: F=-181723.303369 eV  dr2=8.75e-4  M=-0.021 μB ∫|m|=0.762 μB
SCF iter  37: F=-181723.308850 eV  dr2=3.19e-9  M=0.000 μB ∫|m|=0.000 μB
SCF converged after 37 iterations
Magnetization: 0.0000 μB (314.0000 up, 314.0000 down)
Absolute magnetization: 0.0004 μB (∫|ρ↑−ρ↓|, with the PAW one-centre terms)
E sigma→0 (E₀):  -181723.261434 eV

Our DFT code, spin-polarised r²SCAN, polymorph S82, seeded moments: opposed 2 (some lines and columns)
Crystal: 48 atoms, lattice volume = 758.190 Å³
Starting moments: Σ|m| = 8 μB on 4 of 48 sites
SCF iter   1: F=-181567.645805 eV  dr2=1.91e2  M=0.030 μB ∫|m|=2.113 μB
SCF iter   2: F=-181686.279789 eV  dr2=4.94e1  M=0.001 μB ∫|m|=5.633 μB
SCF iter  21: F=-181723.305478 eV  dr2=4.02e-3  M=-0.001 μB ∫|m|=0.113 μB
SCF iter  41: F=-181723.308850 eV  dr2=5.75e-11  M=0.000 μB ∫|m|=0.001 μB
SCF converged after 41 iterations
Magnetization: 0.0001 μB (314.0001 up, 313.9999 down)
Absolute magnetization: 0.0006 μB (∫|ρ↑−ρ↓|, with the PAW one-centre terms)
E sigma→0 (E₀):  -181723.261434 eV

Fixed total moments in r²SCAN, polymorph S82
M (μB a cell)  E (eV)         above M = 0 (meV a cell)
1.2            -181723.24408  17.35
2.4            -181723.17821  83.22
4.8            -181722.85016  411.27
9.6            -181721.34787  1913.57
19.2           -181715.25364  8007.79

Our DFT code, spin-polarised r²SCAN, polymorph S89, seeded moments: parallel (some lines and columns)
Crystal: 48 atoms, lattice volume = 757.441 Å³
Starting moments: Σ|m| = 8 μB on 4 of 48 sites
SCF iter   1: F=-181564.005263 eV  dr2=1.95e2  M=1.577 μB ∫|m|=2.309 μB
SCF iter   2: F=-181680.232845 eV  dr2=5.62e1  M=3.267 μB ∫|m|=5.700 μB
SCF iter  21: F=-181723.253762 eV  dr2=1.94e-3  M=0.097 μB ∫|m|=0.186 μB
SCF iter  40: F=-181723.255723 eV  dr2=4.86e-10  M=0.000 μB ∫|m|=0.001 μB
SCF converged after 40 iterations
Magnetization: 0.0001 μB (314.0000 up, 314.0000 down)
Absolute magnetization: 0.0007 μB (∫|ρ↑−ρ↓|, with the PAW one-centre terms)
E sigma→0 (E₀):  -181723.211753 eV

Our DFT code, spin-polarised r²SCAN, polymorph S89, seeded moments: opposed 1 (some lines and columns)
Crystal: 48 atoms, lattice volume = 757.441 Å³
Starting moments: Σ|m| = 8 μB on 4 of 48 sites
SCF iter   1: F=-181563.980373 eV  dr2=1.95e2  M=0.217 μB ∫|m|=2.145 μB
SCF iter   2: F=-181684.883241 eV  dr2=5.09e1  M=-0.005 μB ∫|m|=5.660 μB
SCF iter  21: F=-181723.245222 eV  dr2=1.26e-2  M=-0.004 μB ∫|m|=0.130 μB
SCF iter  41: F=-181723.255723 eV  dr2=1.79e-9  M=0.000 μB ∫|m|=0.000 μB
SCF converged after 41 iterations
Magnetization: 0.0001 μB (314.0000 up, 314.0000 down)
Absolute magnetization: 0.0003 μB (∫|ρ↑−ρ↓|, with the PAW one-centre terms)
E sigma→0 (E₀):  -181723.211753 eV

Our DFT code, spin-polarised r²SCAN, polymorph S89, seeded moments: opposed 2 (some lines and columns)
Crystal: 48 atoms, lattice volume = 757.441 Å³
Starting moments: Σ|m| = 8 μB on 4 of 48 sites
SCF iter   1: F=-181563.722842 eV  dr2=1.95e2  M=-0.023 μB ∫|m|=2.100 μB
SCF iter   2: F=-181685.466975 eV  dr2=5.03e1  M=-0.082 μB ∫|m|=5.650 μB
SCF iter  21: F=-181723.254158 eV  dr2=4.72e-4  M=-0.040 μB ∫|m|=0.326 μB
SCF iter  40: F=-181723.255723 eV  dr2=2.22e-10  M=0.000 μB ∫|m|=0.001 μB
SCF converged after 40 iterations
Magnetization: 0.0001 μB (314.0000 up, 314.0000 down)
Absolute magnetization: 0.0005 μB (∫|ρ↑−ρ↓|, with the PAW one-centre terms)
E sigma→0 (E₀):  -181723.211753 eV

Fixed total moments in r²SCAN, polymorph S89
M (μB a cell)  E (eV)         above M = 0 (meV a cell)
1.2            -181723.19148  20.27
2.4            -181723.1158   95.95
4.8            -181722.765    446.76
9.6            -181721.29231  1919.45
19.2           -181715.27232  7939.43

Our DFT code, spin-polarised r²SCAN, polymorph S91, seeded moments: parallel (some lines and columns)
Crystal: 24 atoms, lattice volume = 378.411 Å³
Starting moments: Σ|m| = 4 μB on 2 of 24 sites
SCF iter   1: F=-90788.451662 eV  dr2=9.08e1  M=0.614 μB ∫|m|=1.023 μB
SCF iter   2: F=-90841.659180 eV  dr2=2.62e1  M=1.146 μB ∫|m|=2.950 μB
SCF iter  16: F=-90861.405296 eV  dr2=3.19e-4  M=0.209 μB ∫|m|=0.743 μB
SCF iter  30: F=-90861.418531 eV  dr2=2.87e-10  M=-0.000 μB ∫|m|=0.000 μB
SCF converged after 30 iterations
Magnetization: -0.0001 μB (157.0000 up, 157.0000 down)
Absolute magnetization: 0.0002 μB (∫|ρ↑−ρ↓|, with the PAW one-centre terms)
E sigma→0 (E₀):  -90861.396567 eV

Our DFT code, spin-polarised r²SCAN, polymorph S91, seeded moments: opposed 1 (some lines and columns)
Crystal: 24 atoms, lattice volume = 378.411 Å³
Starting moments: Σ|m| = 4 μB on 2 of 24 sites
SCF iter   1: F=-90788.833889 eV  dr2=9.04e1  M=-0.000 μB ∫|m|=1.075 μB
SCF iter   2: F=-90840.259733 eV  dr2=2.78e1  M=-0.000 μB ∫|m|=2.946 μB
SCF iter  14: F=-90861.360352 eV  dr2=7.36e-2  M=0.000 μB ∫|m|=0.567 μB
SCF iter  26: F=-90861.418531 eV  dr2=1.70e-8  M=-0.000 μB ∫|m|=0.000 μB
SCF converged after 26 iterations
Magnetization: -0.0000 μB (157.0000 up, 157.0000 down)
Absolute magnetization: 0.0003 μB (∫|ρ↑−ρ↓|, with the PAW one-centre terms)
E sigma→0 (E₀):  -90861.396568 eV

Our DFT code, spin-polarised r²SCAN, polymorph S91, seeded moments: opposed 2 (some lines and columns)
Crystal: 24 atoms, lattice volume = 378.411 Å³
Starting moments: Σ|m| = 4 μB on 2 of 24 sites
SCF iter   1: F=-90788.833889 eV  dr2=9.04e1  M=0.000 μB ∫|m|=1.075 μB
SCF iter   2: F=-90840.259733 eV  dr2=2.78e1  M=0.000 μB ∫|m|=2.946 μB
SCF iter  14: F=-90861.359601 eV  dr2=7.48e-2  M=-0.000 μB ∫|m|=0.566 μB
SCF iter  26: F=-90861.418531 eV  dr2=1.82e-8  M=0.000 μB ∫|m|=0.000 μB
SCF converged after 26 iterations
Magnetization: 0.0000 μB (157.0000 up, 157.0000 down)
Absolute magnetization: 0.0003 μB (∫|ρ↑−ρ↓|, with the PAW one-centre terms)
E sigma→0 (E₀):  -90861.396568 eV

Fixed total moments in r²SCAN, polymorph S91
M (μB a cell)  E (eV)        above M = 0 (meV a cell)
0.6            -90861.38535  11.22
1.2            -90861.34327  53.30
2.4            -90861.12082  275.74
4.8            -90860.49702  899.54
9.6            -90857.57126  3825.31
